# The search for the structures of Yb8Sm4Eu15 (part 4 of 6)

Yb8Sm4Eu15 is treated as an alloy, with no charges. A search relaxed 39269 starts, in cells of up to 54 atoms, and found 5059 distinct states, numbered from the lowest. These energies come from a learned interatomic potential, not from DFT, and are for static structures at zero pressure. They are in meV per atom above the lowest state. A structure is given by its space group, its conventional cell in Å and degrees, and one atom of each site, with its Wyckoff position and fractional coordinates. Wave vectors and meshes refer to the primitive cell that was calculated, which isn't always the one printed. An atom's neighbours are those within 1.2 times the distance of its nearest, with each distance scaled by the two atoms' covalent radii, and any within the sum of those radii.

## The low-lying structures

S84, with 54 atoms in the cell that was calculated:
P1; a 3.852, b 6.669, c 84.686, α 90.8, β 91.3, γ 90.0
Yb 0.146 0.646 0.291
Yb 0.512 0.104 0.028
Yb 0.296 0.027 0.592
Yb 0.336 0.041 0.668
Yb 0.757 0.513 0.518
Yb 0.086 0.628 0.179
Yb 0.012 0.601 0.028
Yb 0.237 0.340 0.481
Yb 0.940 0.577 0.877
Yb 0.628 0.475 0.255
Yb 0.163 0.319 0.329
Yb 0.030 0.276 0.064
Yb 0.922 0.902 0.840
Yb 0.700 0.828 0.405
Yb 0.476 0.089 0.953
Yb 0.776 0.855 0.556
Sm 0.873 0.553 0.737
Sm 0.906 0.564 0.804
Sm 0.389 0.391 0.771
Sm 0.356 0.380 0.704
Sm 0.373 0.052 0.737
Sm 0.406 0.063 0.805
Sm 0.890 0.892 0.771
Sm 0.855 0.882 0.704
Eu 0.530 0.775 0.064
Eu 0.422 0.404 0.840
Eu 0.200 0.329 0.405
Eu 0.647 0.149 0.292
Eu 0.976 0.589 0.953
Eu 0.682 0.490 0.367
Eu 0.458 0.416 0.915
Eu 0.567 0.788 0.141
Eu 0.796 0.529 0.593
Eu 0.107 0.303 0.217
Eu 0.276 0.355 0.555
Eu 0.718 0.500 0.443
Eu 0.495 0.763 0.991
Eu 0.257 0.013 0.518
Eu 0.586 0.129 0.179
Eu 0.816 0.870 0.630
Eu 0.548 0.116 0.102
Eu 0.182 0.989 0.367
Eu 0.958 0.916 0.915
Eu 0.737 0.839 0.481
Eu 0.440 0.074 0.877
Eu 0.128 0.973 0.254
Eu 0.607 0.800 0.216
Eu 0.218 0.001 0.443
Eu 0.663 0.817 0.329
Eu 0.994 0.261 0.990
Eu 0.316 0.366 0.630
Eu 0.048 0.615 0.102
Eu 0.836 0.541 0.668
Eu 0.067 0.289 0.141
Yb has 12 neighbours at 3.72–3.93 Å; Sm has 12 neighbours at 3.60–3.86 Å; Eu has 12 neighbours at 3.75–3.97 Å.
Volume 40.27 Å³/atom. Energy +0.6 meV/atom.

S85, with 54 atoms in the cell that was calculated:
P1; a 3.852, b 6.668, c 84.683, α 90.8, β 91.3, γ 90.0
Yb 0.499 0.235 0.008
Yb 0.399 0.872 0.822
Yb 0.440 0.883 0.897
Yb 0.663 0.958 0.332
Yb 0.236 0.485 0.482
Yb 0.899 0.373 0.822
Yb 0.681 0.633 0.369
Yb 0.979 0.395 0.972
Yb 0.754 0.656 0.519
Yb 0.362 0.530 0.746
Yb 0.825 0.684 0.671
Yb 0.959 0.723 0.934
Yb 0.080 0.093 0.160
Yb 0.290 0.170 0.595
Yb 0.520 0.908 0.046
Yb 0.218 0.146 0.445
Sm 0.131 0.445 0.263
Sm 0.098 0.432 0.196
Sm 0.615 0.606 0.229
Sm 0.647 0.619 0.296
Sm 0.631 0.946 0.263
Sm 0.598 0.934 0.196
Sm 0.115 0.106 0.229
Sm 0.147 0.117 0.297
Eu 0.459 0.224 0.934
Eu 0.581 0.593 0.160
Eu 0.790 0.669 0.595
Eu 0.343 0.856 0.708
Eu 0.020 0.406 0.046
Eu 0.308 0.510 0.633
Eu 0.540 0.581 0.084
Eu 0.419 0.211 0.859
Eu 0.199 0.473 0.407
Eu 0.880 0.700 0.784
Eu 0.718 0.643 0.445
Eu 0.272 0.497 0.557
Eu 0.736 0.985 0.482
Eu 0.843 0.359 0.709
Eu 0.180 0.131 0.369
Eu 0.808 0.010 0.633
Eu 0.478 0.894 0.971
Eu 0.040 0.080 0.084
Eu 0.254 0.157 0.519
Eu 0.560 0.921 0.122
Eu 0.699 0.973 0.407
Eu 0.862 0.029 0.746
Eu 0.381 0.202 0.784
Eu 0.772 0.997 0.557
Eu 0.325 0.185 0.671
Eu 0.999 0.736 0.009
Eu 0.940 0.384 0.897
Eu 0.061 0.420 0.122
Eu 0.164 0.460 0.332
Eu 0.919 0.712 0.859
Yb has 12 neighbours at 3.72–3.93 Å; Sm has 12 neighbours at 3.59–3.87 Å; Eu has 12 neighbours at 3.76–3.96 Å.
Volume 40.26 Å³/atom. Energy +0.6 meV/atom.

S86, with 54 atoms in the cell that was calculated:
P1; a 3.851, b 6.669, c 84.668, α 89.2, β 88.7, γ 90.0
Yb 0.253 0.088 0.507
Yb 0.982 0.997 0.034
Yb 0.445 0.485 0.109
Yb 0.885 0.629 0.224
Yb 0.163 0.392 0.695
Yb 0.200 0.404 0.620
Yb 0.963 0.657 0.072
Yb 0.367 0.459 0.261
Yb 0.585 0.530 0.846
Yb 0.044 0.683 0.922
Yb 0.182 0.728 0.657
Yb 0.286 0.099 0.433
Yb 0.502 0.169 0.998
Yb 0.737 0.917 0.544
Yb 0.143 0.717 0.732
Yb 0.770 0.930 0.470
Sm 0.333 0.448 0.330
Sm 0.303 0.437 0.397
Sm 0.818 0.610 0.364
Sm 0.849 0.618 0.296
Sm 0.833 0.948 0.330
Sm 0.803 0.940 0.397
Sm 0.318 0.109 0.364
Sm 0.348 0.121 0.297
Eu 0.682 0.231 0.657
Eu 0.786 0.600 0.433
Eu 0.002 0.670 0.997
Eu 0.564 0.855 0.884
Eu 0.237 0.415 0.545
Eu 0.525 0.510 0.959
Eu 0.753 0.592 0.507
Eu 0.643 0.218 0.732
Eu 0.270 0.427 0.470
Eu 0.404 0.471 0.186
Eu 0.103 0.704 0.808
Eu 0.925 0.643 0.147
Eu 0.482 0.498 0.035
Eu 0.719 0.244 0.583
Eu 0.945 0.984 0.109
Eu 0.065 0.358 0.883
Eu 0.623 0.877 0.769
Eu 0.385 0.130 0.223
Eu 0.663 0.889 0.695
Eu 0.024 0.010 0.960
Eu 0.700 0.902 0.620
Eu 0.463 0.157 0.072
Eu 0.866 0.958 0.261
Eu 0.085 0.030 0.846
Eu 0.603 0.205 0.808
Eu 0.425 0.145 0.147
Eu 0.544 0.184 0.922
Eu 0.219 0.745 0.582
Eu 0.123 0.378 0.770
Eu 0.904 0.969 0.185
Yb has 12 neighbours at 3.74–3.93 Å; Sm has 12 neighbours at 3.60–3.87 Å; Eu has 12 neighbours at 3.74–3.97 Å.
Volume 40.25 Å³/atom. Energy +0.6 meV/atom.

S87, with 54 atoms in the cell that was calculated:
P1; a 3.853, b 6.665, c 84.676, α 90.8, β 91.3, γ 90.0
Yb 0.036 0.081 0.084
Yb 0.662 0.960 0.332
Yb 0.238 0.483 0.482
Yb 0.913 0.367 0.822
Yb 0.681 0.634 0.369
Yb 0.949 0.380 0.897
Yb 0.983 0.395 0.971
Yb 0.757 0.654 0.519
Yb 0.055 0.421 0.121
Yb 0.373 0.523 0.746
Yb 0.833 0.679 0.671
Yb 0.965 0.719 0.934
Yb 0.295 0.167 0.595
Yb 0.517 0.909 0.047
Yb 0.932 0.705 0.859
Yb 0.219 0.144 0.445
Sm 0.128 0.448 0.263
Sm 0.094 0.437 0.196
Sm 0.612 0.609 0.229
Sm 0.645 0.622 0.296
Sm 0.628 0.949 0.263
Sm 0.594 0.936 0.196
Sm 0.112 0.109 0.229
Sm 0.145 0.120 0.297
Eu 0.466 0.222 0.934
Eu 0.575 0.595 0.159
Eu 0.795 0.666 0.595
Eu 0.353 0.850 0.708
Eu 0.017 0.408 0.047
Eu 0.314 0.507 0.633
Eu 0.536 0.581 0.084
Eu 0.432 0.208 0.859
Eu 0.200 0.472 0.407
Eu 0.893 0.693 0.784
Eu 0.719 0.642 0.445
Eu 0.277 0.495 0.557
Eu 0.499 0.235 0.009
Eu 0.738 0.983 0.482
Eu 0.854 0.353 0.709
Eu 0.414 0.865 0.822
Eu 0.181 0.131 0.369
Eu 0.449 0.877 0.897
Eu 0.814 0.007 0.633
Eu 0.482 0.892 0.971
Eu 0.258 0.154 0.519
Eu 0.555 0.924 0.121
Eu 0.700 0.972 0.407
Eu 0.873 0.023 0.746
Eu 0.393 0.195 0.785
Eu 0.777 0.994 0.557
Eu 0.333 0.180 0.671
Eu 0.999 0.736 0.009
Eu 0.163 0.462 0.332
Eu 0.076 0.096 0.159
Yb has 12 neighbours at 3.72–3.93 Å; Sm has 12 neighbours at 3.60–3.86 Å; Eu has 12 neighbours at 3.76–3.93 Å.
Volume 40.26 Å³/atom. Energy +0.6 meV/atom.

S88, with 54 atoms in the cell that was calculated:
P1; a 3.852, b 6.669, c 84.678, α 90.8, β 91.3, γ 90.0
Yb 0.459 0.414 0.914
Yb 0.553 0.113 0.104
Yb 0.184 0.991 0.367
Yb 0.766 0.517 0.518
Yb 0.087 0.626 0.178
Yb 0.322 0.370 0.631
Yb 0.248 0.346 0.481
Yb 0.940 0.574 0.878
Yb 0.839 0.539 0.668
Yb 0.625 0.472 0.254
Yb 0.164 0.317 0.329
Yb 0.035 0.272 0.066
Yb 0.922 0.901 0.840
Yb 0.478 0.087 0.952
Yb 0.070 0.286 0.140
Yb 0.785 0.857 0.555
Sm 0.871 0.551 0.737
Sm 0.904 0.563 0.804
Sm 0.387 0.390 0.771
Sm 0.355 0.381 0.704
Sm 0.371 0.051 0.737
Sm 0.404 0.061 0.805
Sm 0.887 0.890 0.771
Sm 0.855 0.877 0.704
Eu 0.535 0.774 0.066
Eu 0.422 0.403 0.840
Eu 0.205 0.331 0.405
Eu 0.644 0.146 0.292
Eu 0.977 0.585 0.952
Eu 0.684 0.489 0.366
Eu 0.571 0.786 0.141
Eu 0.804 0.529 0.593
Eu 0.106 0.301 0.216
Eu 0.285 0.359 0.555
Eu 0.727 0.504 0.443
Eu 0.497 0.759 0.990
Eu 0.267 0.017 0.518
Eu 0.144 0.643 0.291
Eu 0.587 0.128 0.178
Eu 0.822 0.868 0.631
Eu 0.517 0.100 0.029
Eu 0.959 0.915 0.915
Eu 0.748 0.845 0.481
Eu 0.440 0.073 0.877
Eu 0.304 0.030 0.593
Eu 0.339 0.040 0.668
Eu 0.125 0.972 0.254
Eu 0.605 0.799 0.216
Eu 0.227 0.005 0.443
Eu 0.664 0.818 0.329
Eu 0.997 0.258 0.990
Eu 0.053 0.610 0.104
Eu 0.016 0.598 0.028
Eu 0.704 0.831 0.404
Yb has 12 neighbours at 3.72–3.93 Å; Sm has 12 neighbours at 3.60–3.87 Å; Eu has 12 neighbours at 3.74–3.97 Å.
Volume 40.27 Å³/atom. Energy +0.6 meV/atom.

S89, with 54 atoms in the cell that was calculated:
P1; a 3.852, b 6.667, c 84.692, α 90.8, β 91.3, γ 90.0
Yb 0.184 0.989 0.368
Yb 0.739 0.841 0.480
Yb 0.756 0.515 0.516
Yb 0.087 0.626 0.179
Yb 0.048 0.614 0.103
Yb 0.010 0.601 0.028
Yb 0.239 0.343 0.480
Yb 0.939 0.579 0.878
Yb 0.834 0.541 0.668
Yb 0.627 0.472 0.255
Yb 0.166 0.317 0.330
Yb 0.029 0.276 0.066
Yb 0.921 0.904 0.840
Yb 0.702 0.830 0.405
Yb 0.474 0.090 0.953
Yb 0.775 0.854 0.554
Sm 0.870 0.553 0.737
Sm 0.903 0.566 0.805
Sm 0.386 0.392 0.771
Sm 0.352 0.382 0.704
Sm 0.370 0.053 0.737
Sm 0.404 0.064 0.805
Sm 0.887 0.893 0.771
Sm 0.852 0.879 0.704
Eu 0.529 0.772 0.066
Eu 0.421 0.406 0.840
Eu 0.202 0.329 0.405
Eu 0.647 0.146 0.293
Eu 0.974 0.590 0.953
Eu 0.684 0.489 0.367
Eu 0.456 0.418 0.915
Eu 0.567 0.785 0.141
Eu 0.795 0.528 0.592
Eu 0.107 0.301 0.217
Eu 0.275 0.356 0.554
Eu 0.720 0.503 0.443
Eu 0.492 0.762 0.991
Eu 0.257 0.013 0.517
Eu 0.147 0.644 0.292
Eu 0.587 0.127 0.179
Eu 0.814 0.867 0.630
Eu 0.548 0.115 0.103
Eu 0.511 0.103 0.029
Eu 0.957 0.918 0.915
Eu 0.439 0.076 0.877
Eu 0.294 0.027 0.592
Eu 0.334 0.040 0.668
Eu 0.127 0.972 0.254
Eu 0.606 0.798 0.216
Eu 0.220 0.001 0.442
Eu 0.666 0.818 0.330
Eu 0.992 0.262 0.990
Eu 0.314 0.368 0.630
Eu 0.068 0.288 0.141
Yb has 12 neighbours at 3.72–3.92 Å; Sm has 12 neighbours at 3.60–3.86 Å; Eu has 12 neighbours at 3.76–3.97 Å.
Volume 40.27 Å³/atom. Energy +0.6 meV/atom.

S90, with 54 atoms in the cell that was calculated:
P1; a 3.852, b 6.666, c 84.694, α 90.8, β 91.3, γ 90.0
Yb 0.205 0.330 0.405
Yb 0.335 0.046 0.668
Yb 0.760 0.515 0.517
Yb 0.087 0.625 0.179
Yb 0.317 0.371 0.632
Yb 0.047 0.610 0.104
Yb 0.007 0.598 0.028
Yb 0.241 0.344 0.480
Yb 0.934 0.577 0.877
Yb 0.835 0.543 0.668
Yb 0.627 0.471 0.254
Yb 0.167 0.317 0.330
Yb 0.916 0.904 0.840
Yb 0.705 0.829 0.405
Yb 0.470 0.088 0.953
Yb 0.066 0.286 0.141
Sm 0.868 0.556 0.737
Sm 0.900 0.567 0.804
Sm 0.384 0.394 0.771
Sm 0.352 0.384 0.703
Sm 0.368 0.056 0.737
Sm 0.400 0.065 0.804
Sm 0.884 0.895 0.771
Sm 0.852 0.884 0.703
Eu 0.527 0.770 0.066
Eu 0.416 0.406 0.840
Eu 0.648 0.145 0.292
Eu 0.970 0.588 0.953
Eu 0.687 0.489 0.368
Eu 0.452 0.416 0.915
Eu 0.567 0.782 0.141
Eu 0.799 0.530 0.594
Eu 0.107 0.300 0.217
Eu 0.279 0.358 0.555
Eu 0.723 0.501 0.443
Eu 0.488 0.759 0.991
Eu 0.260 0.017 0.518
Eu 0.147 0.642 0.292
Eu 0.587 0.127 0.178
Eu 0.817 0.872 0.632
Eu 0.547 0.112 0.104
Eu 0.187 0.990 0.368
Eu 0.507 0.099 0.028
Eu 0.952 0.916 0.915
Eu 0.741 0.842 0.480
Eu 0.434 0.075 0.877
Eu 0.298 0.032 0.594
Eu 0.127 0.971 0.254
Eu 0.607 0.797 0.216
Eu 0.223 0.003 0.442
Eu 0.667 0.816 0.330
Eu 0.989 0.259 0.990
Eu 0.027 0.272 0.066
Eu 0.779 0.856 0.555
Yb has 12 neighbours at 3.70–3.93 Å; Sm has 12 neighbours at 3.60–3.86 Å; Eu has 12 neighbours at 3.76–3.96 Å.
Volume 40.26 Å³/atom. Energy +0.6 meV/atom.

S91, with 54 atoms in the cell that was calculated:
P1; a 3.852, b 6.668, c 84.678, α 89.2, β 88.7, γ 90.0
Yb 0.642 0.146 0.707
Yb 0.976 0.588 0.047
Yb 0.681 0.490 0.634
Yb 0.085 0.626 0.822
Yb 0.316 0.370 0.369
Yb 0.051 0.612 0.897
Yb 0.014 0.601 0.972
Yb 0.240 0.344 0.520
Yb 0.937 0.577 0.122
Yb 0.833 0.540 0.332
Yb 0.161 0.318 0.670
Yb 0.919 0.903 0.160
Yb 0.701 0.830 0.596
Yb 0.476 0.088 0.047
Yb 0.067 0.287 0.859
Yb 0.779 0.857 0.445
Sm 0.867 0.553 0.263
Sm 0.901 0.565 0.195
Sm 0.384 0.392 0.229
Sm 0.351 0.382 0.296
Sm 0.367 0.053 0.263
Sm 0.401 0.063 0.195
Sm 0.884 0.892 0.229
Sm 0.851 0.879 0.296
Eu 0.533 0.772 0.934
Eu 0.419 0.405 0.160
Eu 0.200 0.333 0.596
Eu 0.457 0.416 0.085
Eu 0.567 0.784 0.859
Eu 0.797 0.529 0.407
Eu 0.103 0.299 0.784
Eu 0.279 0.358 0.445
Eu 0.720 0.504 0.558
Eu 0.494 0.760 0.010
Eu 0.259 0.017 0.482
Eu 0.142 0.644 0.708
Eu 0.585 0.127 0.822
Eu 0.816 0.869 0.369
Eu 0.551 0.114 0.896
Eu 0.181 0.991 0.633
Eu 0.513 0.101 0.972
Eu 0.957 0.915 0.085
Eu 0.740 0.845 0.520
Eu 0.438 0.075 0.123
Eu 0.297 0.029 0.407
Eu 0.333 0.041 0.332
Eu 0.123 0.973 0.745
Eu 0.603 0.799 0.784
Eu 0.220 0.004 0.558
Eu 0.661 0.818 0.670
Eu 0.994 0.262 0.010
Eu 0.759 0.517 0.483
Eu 0.623 0.472 0.746
Eu 0.032 0.274 0.934
Yb has 12 neighbours at 3.73–3.93 Å; Sm has 12 neighbours at 3.60–3.87 Å; Eu has 12 neighbours at 3.74–3.97 Å.
Volume 40.26 Å³/atom. Energy +0.6 meV/atom.

S92, with 54 atoms in the cell that was calculated:
P1; a 3.853, b 6.668, c 84.695, α 90.8, β 91.3, γ 90.0
Yb 0.469 0.230 0.936
Yb 0.041 0.083 0.085
Yb 0.659 0.959 0.331
Yb 0.231 0.487 0.482
Yb 0.677 0.634 0.369
Yb 0.951 0.388 0.899
Yb 0.987 0.400 0.972
Yb 0.749 0.659 0.519
Yb 0.059 0.421 0.122
Yb 0.368 0.531 0.746
Yb 0.826 0.685 0.670
Yb 0.969 0.725 0.936
Yb 0.076 0.096 0.160
Yb 0.286 0.173 0.595
Yb 0.522 0.912 0.048
Yb 0.213 0.148 0.445
Sm 0.125 0.446 0.262
Sm 0.092 0.434 0.195
Sm 0.609 0.607 0.229
Sm 0.642 0.620 0.296
Sm 0.625 0.947 0.262
Sm 0.592 0.936 0.195
Sm 0.109 0.107 0.229
Sm 0.142 0.118 0.296
Eu 0.576 0.594 0.159
Eu 0.786 0.672 0.595
Eu 0.347 0.856 0.708
Eu 0.022 0.410 0.048
Eu 0.305 0.513 0.633
Eu 0.541 0.583 0.085
Eu 0.432 0.216 0.861
Eu 0.195 0.474 0.407
Eu 0.890 0.702 0.784
Eu 0.713 0.645 0.445
Eu 0.266 0.500 0.557
Eu 0.504 0.240 0.010
Eu 0.731 0.987 0.482
Eu 0.847 0.359 0.708
Eu 0.412 0.875 0.822
Eu 0.177 0.131 0.369
Eu 0.451 0.889 0.899
Eu 0.805 0.013 0.632
Eu 0.487 0.900 0.972
Eu 0.249 0.160 0.519
Eu 0.558 0.925 0.122
Eu 0.696 0.974 0.407
Eu 0.868 0.030 0.746
Eu 0.390 0.203 0.784
Eu 0.767 0.000 0.557
Eu 0.326 0.186 0.670
Eu 0.004 0.740 0.010
Eu 0.912 0.375 0.823
Eu 0.159 0.461 0.332
Eu 0.932 0.715 0.861
Yb has 12 neighbours at 3.73–3.93 Å; Sm has 12 neighbours at 3.60–3.86 Å; Eu has 12 neighbours at 3.76–3.96 Å.
Volume 40.28 Å³/atom. Energy +0.6 meV/atom.

S93, with 54 atoms in the cell that was calculated:
P1; a 3.852, b 6.666, c 84.681, α 89.2, β 88.7, γ 90.0
Yb 0.726 0.645 0.555
Yb 0.874 0.029 0.254
Yb 0.913 0.374 0.179
Yb 0.688 0.629 0.631
Yb 0.954 0.387 0.104
Yb 0.993 0.399 0.029
Yb 0.764 0.659 0.480
Yb 0.170 0.458 0.668
Yb 0.373 0.529 0.254
Yb 0.835 0.684 0.329
Yb 0.973 0.724 0.067
Yb 0.085 0.094 0.840
Yb 0.299 0.172 0.404
Yb 0.532 0.910 0.954
Yb 0.933 0.711 0.141
Yb 0.226 0.145 0.555
Sm 0.136 0.446 0.737
Sm 0.103 0.433 0.804
Sm 0.619 0.606 0.771
Sm 0.652 0.616 0.703
Sm 0.636 0.945 0.737
Sm 0.603 0.935 0.804
Sm 0.119 0.106 0.771
Sm 0.152 0.119 0.704
Eu 0.474 0.227 0.067
Eu 0.586 0.593 0.840
Eu 0.799 0.671 0.404
Eu 0.354 0.855 0.291
Eu 0.032 0.409 0.954
Eu 0.317 0.512 0.366
Eu 0.550 0.583 0.916
Eu 0.433 0.215 0.141
Eu 0.207 0.472 0.593
Eu 0.893 0.700 0.216
Eu 0.281 0.499 0.443
Eu 0.513 0.238 0.992
Eu 0.745 0.985 0.518
Eu 0.854 0.357 0.291
Eu 0.413 0.872 0.178
Eu 0.188 0.131 0.630
Eu 0.453 0.884 0.104
Eu 0.817 0.012 0.367
Eu 0.493 0.897 0.030
Eu 0.050 0.081 0.916
Eu 0.263 0.158 0.480
Eu 0.567 0.923 0.877
Eu 0.707 0.971 0.593
Eu 0.670 0.957 0.668
Eu 0.393 0.201 0.216
Eu 0.781 0.999 0.442
Eu 0.336 0.183 0.329
Eu 0.014 0.738 0.991
Eu 0.245 0.486 0.518
Eu 0.068 0.421 0.878
Yb has 12 neighbours at 3.73–3.92 Å; Sm has 12 neighbours at 3.59–3.87 Å; Eu has 12 neighbours at 3.74–3.96 Å.
Volume 40.26 Å³/atom. Energy +0.6 meV/atom.

S94, with 54 atoms in the cell that was calculated:
P1; a 3.851, b 6.668, c 84.674, α 89.2, β 88.7, γ 90.0
Yb 0.245 0.084 0.507
Yb 0.443 0.485 0.110
Yb 0.119 0.380 0.769
Yb 0.882 0.630 0.224
Yb 0.157 0.394 0.695
Yb 0.194 0.406 0.620
Yb 0.963 0.656 0.073
Yb 0.361 0.459 0.260
Yb 0.576 0.530 0.845
Yb 0.175 0.731 0.657
Yb 0.277 0.095 0.433
Yb 0.498 0.169 0.997
Yb 0.729 0.915 0.544
Yb 0.138 0.718 0.732
Yb 0.761 0.926 0.470
Yb 0.902 0.970 0.186
Sm 0.325 0.446 0.330
Sm 0.293 0.433 0.397
Sm 0.809 0.607 0.363
Sm 0.842 0.617 0.296
Sm 0.825 0.946 0.330
Sm 0.794 0.936 0.397
Sm 0.309 0.106 0.363
Sm 0.342 0.120 0.296
Eu 0.675 0.234 0.657
Eu 0.777 0.596 0.433
Eu 0.998 0.668 0.998
Eu 0.558 0.855 0.883
Eu 0.229 0.413 0.545
Eu 0.517 0.508 0.960
Eu 0.745 0.588 0.507
Eu 0.638 0.221 0.732
Eu 0.261 0.422 0.470
Eu 0.402 0.472 0.186
Eu 0.097 0.703 0.807
Eu 0.923 0.644 0.148
Eu 0.481 0.496 0.036
Eu 0.713 0.244 0.583
Eu 0.943 0.984 0.111
Eu 0.057 0.357 0.882
Eu 0.619 0.878 0.769
Eu 0.382 0.130 0.223
Eu 0.657 0.891 0.695
Eu 0.017 0.009 0.960
Eu 0.694 0.904 0.620
Eu 0.463 0.157 0.073
Eu 0.861 0.959 0.261
Eu 0.077 0.031 0.844
Eu 0.597 0.206 0.806
Eu 0.423 0.144 0.148
Eu 0.981 0.996 0.035
Eu 0.538 0.183 0.921
Eu 0.213 0.745 0.582
Eu 0.037 0.683 0.921
Yb has 12 neighbours at 3.74–3.94 Å; Sm has 12 neighbours at 3.60–3.87 Å; Eu has 12 neighbours at 3.74–3.96 Å.
Volume 40.25 Å³/atom. Energy +0.7 meV/atom.

S95, with 54 atoms in the cell that was calculated:
P1; a 3.853, b 6.669, c 84.675, α 89.2, β 88.7, γ 90.0
Yb 0.444 0.147 0.115
Yb 0.517 0.499 0.966
Yb 0.944 0.641 0.116
Yb 0.132 0.040 0.740
Yb 0.555 0.512 0.892
Yb 0.848 0.615 0.305
Yb 0.812 0.601 0.380
Yb 0.037 0.341 0.929
Yb 0.425 0.472 0.152
Yb 0.962 0.317 0.079
Yb 0.830 0.276 0.342
Yb 0.717 0.905 0.568
Yb 0.499 0.827 0.003
Yb 0.275 0.089 0.455
Yb 0.235 0.076 0.531
Yb 0.095 0.027 0.816
Sm 0.666 0.552 0.671
Sm 0.699 0.565 0.604
Sm 0.183 0.391 0.637
Sm 0.150 0.378 0.704
Sm 0.166 0.052 0.671
Sm 0.199 0.062 0.604
Sm 0.683 0.891 0.637
Sm 0.650 0.881 0.705
Eu 0.330 0.773 0.342
Eu 0.217 0.403 0.568
Eu 0.999 0.330 0.003
Eu 0.775 0.590 0.455
Eu 0.481 0.488 0.041
Eu 0.254 0.415 0.493
Eu 0.366 0.787 0.267
Eu 0.735 0.578 0.531
Eu 0.595 0.527 0.816
Eu 0.905 0.300 0.190
Eu 0.076 0.354 0.854
Eu 0.294 0.762 0.417
Eu 0.055 0.014 0.892
Eu 0.385 0.127 0.229
Eu 0.613 0.868 0.778
Eu 0.348 0.116 0.305
Eu 0.982 0.988 0.041
Eu 0.312 0.103 0.379
Eu 0.754 0.918 0.493
Eu 0.537 0.838 0.929
Eu 0.925 0.972 0.152
Eu 0.405 0.799 0.190
Eu 0.576 0.854 0.854
Eu 0.017 0.999 0.966
Eu 0.462 0.817 0.079
Eu 0.793 0.261 0.418
Eu 0.885 0.627 0.229
Eu 0.113 0.365 0.778
Eu 0.632 0.539 0.740
Eu 0.866 0.288 0.267
Yb has 12 neighbours at 3.74–3.93 Å; Sm has 12 neighbours at 3.60–3.87 Å; Eu has 12 neighbours at 3.74–3.96 Å.
Volume 40.27 Å³/atom. Energy +0.7 meV/atom.

S96, with 54 atoms in the cell that was calculated:
P1; a 3.852, b 6.667, c 84.678, α 90.8, β 91.3, γ 90.0
Yb 0.358 0.850 0.708
Yb 0.025 0.411 0.047
Yb 0.316 0.509 0.634
Yb 0.901 0.694 0.784
Yb 0.703 0.971 0.407
Yb 0.920 0.368 0.822
Yb 0.957 0.381 0.896
Yb 0.993 0.395 0.972
Yb 0.759 0.656 0.520
Yb 0.060 0.424 0.122
Yb 0.164 0.459 0.331
Yb 0.836 0.680 0.671
Yb 0.079 0.098 0.160
Yb 0.525 0.911 0.047
Yb 0.939 0.706 0.859
Yb 0.222 0.143 0.444
Sm 0.130 0.447 0.262
Sm 0.096 0.435 0.195
Sm 0.613 0.608 0.229
Sm 0.647 0.618 0.296
Sm 0.630 0.947 0.262
Sm 0.596 0.937 0.195
Sm 0.113 0.108 0.229
Sm 0.147 0.121 0.296
Eu 0.475 0.223 0.934
Eu 0.579 0.596 0.159
Eu 0.797 0.667 0.596
Eu 0.542 0.584 0.084
Eu 0.438 0.210 0.859
Eu 0.203 0.470 0.407
Eu 0.722 0.644 0.444
Eu 0.278 0.496 0.558
Eu 0.510 0.238 0.010
Eu 0.740 0.983 0.482
Eu 0.858 0.353 0.709
Eu 0.420 0.865 0.822
Eu 0.184 0.131 0.369
Eu 0.457 0.880 0.896
Eu 0.816 0.007 0.634
Eu 0.493 0.895 0.972
Eu 0.042 0.085 0.084
Eu 0.259 0.155 0.520
Eu 0.560 0.926 0.122
Eu 0.664 0.960 0.331
Eu 0.879 0.020 0.746
Eu 0.400 0.194 0.785
Eu 0.778 0.994 0.558
Eu 0.336 0.180 0.671
Eu 0.009 0.737 0.010
Eu 0.241 0.483 0.482
Eu 0.684 0.631 0.369
Eu 0.380 0.523 0.747
Eu 0.976 0.720 0.934
Eu 0.297 0.169 0.596
Yb has 12 neighbours at 3.73–3.94 Å; Sm has 12 neighbours at 3.60–3.87 Å; Eu has 12 neighbours at 3.75–3.96 Å.
Volume 40.26 Å³/atom. Energy +0.7 meV/atom.

S97, with 54 atoms in the cell that was calculated:
P1; a 3.852, b 6.667, c 84.676, α 89.2, β 88.7, γ 90.0
Yb 0.468 0.226 0.065
Yb 0.578 0.598 0.840
Yb 0.257 0.161 0.480
Yb 0.875 0.026 0.254
Yb 0.239 0.487 0.518
Yb 0.913 0.372 0.179
Yb 0.685 0.635 0.630
Yb 0.985 0.398 0.028
Yb 0.061 0.425 0.877
Yb 0.374 0.526 0.254
Yb 0.837 0.683 0.329
Yb 0.078 0.100 0.840
Yb 0.297 0.171 0.405
Yb 0.524 0.911 0.953
Yb 0.932 0.711 0.141
Yb 0.222 0.149 0.555
Sm 0.128 0.450 0.738
Sm 0.096 0.439 0.805
Sm 0.612 0.611 0.772
Sm 0.645 0.622 0.705
Sm 0.628 0.950 0.738
Sm 0.595 0.938 0.805
Sm 0.112 0.111 0.772
Sm 0.145 0.122 0.705
Eu 0.797 0.671 0.405
Eu 0.356 0.854 0.291
Eu 0.025 0.412 0.953
Eu 0.318 0.511 0.367
Eu 0.543 0.584 0.914
Eu 0.432 0.213 0.141
Eu 0.204 0.476 0.593
Eu 0.894 0.698 0.217
Eu 0.722 0.647 0.555
Eu 0.276 0.498 0.442
Eu 0.505 0.239 0.991
Eu 0.739 0.990 0.518
Eu 0.856 0.355 0.291
Eu 0.413 0.870 0.178
Eu 0.185 0.134 0.630
Eu 0.451 0.885 0.104
Eu 0.818 0.011 0.367
Eu 0.485 0.899 0.028
Eu 0.043 0.084 0.915
Eu 0.561 0.926 0.877
Eu 0.704 0.976 0.592
Eu 0.665 0.961 0.668
Eu 0.394 0.200 0.216
Eu 0.777 0.001 0.442
Eu 0.337 0.182 0.329
Eu 0.004 0.739 0.990
Eu 0.951 0.384 0.103
Eu 0.757 0.659 0.480
Eu 0.165 0.462 0.668
Eu 0.968 0.725 0.066
Yb has 12 neighbours at 3.69–3.94 Å; Sm has 12 neighbours at 3.60–3.85 Å; Eu has 12 neighbours at 3.78–3.94 Å.
Volume 40.26 Å³/atom. Energy +0.7 meV/atom.

S98, with 54 atoms in the cell that was calculated:
P1; a 3.852, b 6.666, c 84.669, α 90.8, β 91.3, γ 90.0
Yb 0.748 0.916 0.508
Yb 0.562 0.515 0.110
Yb 0.877 0.624 0.770
Yb 0.114 0.370 0.223
Yb 0.839 0.611 0.695
Yb 0.802 0.599 0.621
Yb 0.043 0.343 0.073
Yb 0.629 0.540 0.260
Yb 0.418 0.468 0.845
Yb 0.961 0.313 0.921
Yb 0.821 0.274 0.658
Yb 0.502 0.828 0.997
Yb 0.266 0.086 0.545
Yb 0.858 0.286 0.732
Yb 0.230 0.074 0.471
Yb 0.097 0.030 0.186
Sm 0.663 0.551 0.329
Sm 0.695 0.563 0.397
Sm 0.179 0.391 0.363
Sm 0.147 0.381 0.296
Sm 0.163 0.052 0.329
Sm 0.195 0.063 0.397
Sm 0.679 0.891 0.363
Sm 0.647 0.878 0.296
Eu 0.321 0.771 0.658
Eu 0.212 0.402 0.433
Eu 0.002 0.329 0.997
Eu 0.439 0.142 0.883
Eu 0.766 0.589 0.545
Eu 0.482 0.487 0.959
Eu 0.248 0.413 0.508
Eu 0.358 0.783 0.732
Eu 0.730 0.576 0.471
Eu 0.597 0.528 0.186
Eu 0.897 0.298 0.808
Eu 0.080 0.356 0.148
Eu 0.523 0.502 0.035
Eu 0.285 0.760 0.583
Eu 0.062 0.016 0.110
Eu 0.938 0.639 0.883
Eu 0.377 0.126 0.769
Eu 0.614 0.870 0.223
Eu 0.339 0.114 0.695
Eu 0.982 0.987 0.959
Eu 0.302 0.101 0.621
Eu 0.542 0.842 0.073
Eu 0.129 0.040 0.260
Eu 0.918 0.968 0.845
Eu 0.396 0.795 0.807
Eu 0.580 0.856 0.148
Eu 0.023 0.002 0.035
Eu 0.461 0.813 0.921
Eu 0.784 0.259 0.583
Eu 0.712 0.904 0.433
Yb has 12 neighbours at 3.74–3.94 Å; Sm has 12 neighbours at 3.60–3.87 Å; Eu has 12 neighbours at 3.74–3.94 Å.
Volume 40.25 Å³/atom. Energy +0.7 meV/atom.

S99, with 54 atoms in the cell that was calculated:
Cm; a 169.323, b 3.854, c 6.666, α 90.0, β 90.8, γ 90.0
Yb 2a 0.347 0.000 0.856
Yb 2a 0.310 0.500 0.014
Yb 2a 0.159 0.500 0.954
Yb 2a 0.384 0.000 0.201
Yb 2a 0.234 0.000 0.488
Yb 2a 0.403 0.500 0.371
Yb 2a 0.178 0.500 0.631
Yb 2a 0.441 0.500 0.384
Yb 2a 0.054 0.000 0.415
Yb 2a 0.366 0.000 0.528
Yb 2a 0.329 0.500 0.686
Yb 2a 0.459 0.500 0.722
Yb 2a 0.073 0.000 0.089
Yb 2a 0.291 0.000 0.173
Yb 2a 0.016 0.500 0.902
Yb 2a 0.215 0.000 0.149
Sm 2a 0.124 0.000 0.441
Sm 2a 0.091 0.000 0.429
Sm 2a 0.108 0.500 0.602
Sm 2a 0.141 0.500 0.615
Sm 2a 0.124 0.500 0.942
Sm 2a 0.091 0.500 0.930
Sm 2a 0.108 0.000 0.101
Sm 2a 0.141 0.000 0.113
Eu 2a 0.459 0.000 0.224
Eu 2a 0.073 0.500 0.587
Eu 2a 0.291 0.500 0.674
Eu 2a 0.017 0.000 0.403
Eu 2a 0.310 0.000 0.514
Eu 2a 0.036 0.500 0.575
Eu 2a 0.422 0.000 0.212
Eu 2a 0.196 0.000 0.474
Eu 2a 0.384 0.500 0.698
Eu 2a 0.216 0.500 0.647
Eu 2a 0.272 0.000 0.501
Eu 2a 0.497 0.000 0.230
Eu 2a 0.234 0.500 0.990
Eu 2a 0.347 0.500 0.358
Eu 2a 0.403 0.000 0.872
Eu 2a 0.178 0.000 0.128
Eu 2a 0.441 0.000 0.882
Eu 2a 0.478 0.000 0.892
Eu 2a 0.035 0.000 0.074
Eu 2a 0.253 0.000 0.162
Eu 2a 0.054 0.500 0.917
Eu 2a 0.197 0.500 0.974
Eu 2a 0.366 0.500 0.029
Eu 2a 0.272 0.500 0.002
Eu 2a 0.328 0.000 0.182
Eu 2a 0.498 0.500 0.732
Eu 2a 0.478 0.500 0.393
Eu 2a 0.253 0.500 0.661
Eu 2a 0.159 0.000 0.457
Eu 2a 0.422 0.500 0.710
Yb has 12 neighbours at 3.72–3.93 Å; Sm has 12 neighbours at 3.60–3.86 Å; Eu has 12 neighbours at 3.76–3.97 Å.
Volume 40.28 Å³/atom. Energy +0.7 meV/atom.

S100, with 54 atoms in the cell that was calculated:
P1; a 3.853, b 6.667, c 84.693, α 90.8, β 91.3, γ 90.0
Yb 0.718 0.503 0.443
Yb 0.259 0.014 0.517
Yb 0.333 0.038 0.668
Yb 0.758 0.514 0.517
Yb 0.085 0.631 0.178
Yb 0.050 0.617 0.103
Yb 0.012 0.604 0.029
Yb 0.239 0.343 0.480
Yb 0.932 0.576 0.878
Yb 0.622 0.477 0.253
Yb 0.160 0.322 0.329
Yb 0.031 0.280 0.066
Yb 0.913 0.900 0.840
Yb 0.474 0.090 0.953
Yb 0.068 0.292 0.140
Yb 0.778 0.853 0.554
Sm 0.864 0.549 0.737
Sm 0.896 0.562 0.804
Sm 0.380 0.388 0.771
Sm 0.349 0.376 0.704
Sm 0.364 0.049 0.737
Sm 0.396 0.060 0.805
Sm 0.880 0.889 0.771
Sm 0.849 0.878 0.704
Eu 0.531 0.776 0.066
Eu 0.413 0.403 0.840
Eu 0.197 0.333 0.406
Eu 0.641 0.151 0.291
Eu 0.974 0.590 0.953
Eu 0.677 0.492 0.367
Eu 0.452 0.416 0.915
Eu 0.568 0.789 0.140
Eu 0.798 0.526 0.592
Eu 0.103 0.306 0.216
Eu 0.279 0.353 0.554
Eu 0.494 0.764 0.991
Eu 0.141 0.648 0.291
Eu 0.585 0.133 0.178
Eu 0.817 0.866 0.630
Eu 0.550 0.120 0.103
Eu 0.177 0.994 0.367
Eu 0.513 0.106 0.029
Eu 0.953 0.917 0.915
Eu 0.739 0.842 0.481
Eu 0.431 0.074 0.877
Eu 0.298 0.024 0.591
Eu 0.122 0.977 0.253
Eu 0.603 0.803 0.215
Eu 0.218 0.005 0.443
Eu 0.660 0.821 0.329
Eu 0.994 0.263 0.991
Eu 0.317 0.364 0.630
Eu 0.833 0.537 0.668
Eu 0.697 0.831 0.405
Yb has 12 neighbours at 3.72–3.92 Å; Sm has 12 neighbours at 3.60–3.86 Å; Eu has 12 neighbours at 3.75–3.96 Å.
Volume 40.28 Å³/atom. Energy +0.7 meV/atom.

S101, with 54 atoms in the cell that was calculated:
P1; a 3.852, b 6.668, c 84.690, α 90.8, β 91.3, γ 90.0
Yb 0.440 0.215 0.859
Yb 0.243 0.486 0.482
Yb 0.922 0.374 0.823
Yb 0.688 0.632 0.369
Yb 0.957 0.387 0.896
Yb 0.990 0.400 0.970
Yb 0.760 0.657 0.519
Yb 0.063 0.426 0.123
Yb 0.169 0.462 0.332
Yb 0.382 0.529 0.747
Yb 0.841 0.684 0.671
Yb 0.973 0.725 0.933
Yb 0.083 0.100 0.160
Yb 0.299 0.171 0.595
Yb 0.940 0.711 0.859
Yb 0.225 0.146 0.445
Sm 0.136 0.451 0.263
Sm 0.101 0.438 0.196
Sm 0.619 0.612 0.229
Sm 0.653 0.621 0.297
Sm 0.636 0.950 0.263
Sm 0.601 0.940 0.196
Sm 0.119 0.111 0.229
Sm 0.153 0.124 0.296
Eu 0.473 0.229 0.933
Eu 0.583 0.598 0.160
Eu 0.799 0.670 0.595
Eu 0.362 0.855 0.709
Eu 0.025 0.414 0.047
Eu 0.320 0.511 0.633
Eu 0.544 0.586 0.085
Eu 0.207 0.473 0.407
Eu 0.902 0.700 0.784
Eu 0.726 0.644 0.445
Eu 0.278 0.498 0.557
Eu 0.507 0.240 0.008
Eu 0.743 0.986 0.482
Eu 0.862 0.358 0.709
Eu 0.422 0.873 0.822
Eu 0.188 0.134 0.369
Eu 0.457 0.885 0.896
Eu 0.820 0.011 0.633
Eu 0.490 0.898 0.970
Eu 0.044 0.087 0.085
Eu 0.261 0.158 0.520
Eu 0.564 0.928 0.123
Eu 0.707 0.973 0.407
Eu 0.669 0.962 0.332
Eu 0.882 0.029 0.747
Eu 0.403 0.203 0.785
Eu 0.778 0.998 0.558
Eu 0.341 0.184 0.671
Eu 0.007 0.739 0.008
Eu 0.525 0.914 0.047
Yb has 12 neighbours at 3.72–3.94 Å; Sm has 12 neighbours at 3.60–3.87 Å; Eu has 12 neighbours at 3.74–3.96 Å.
Volume 40.27 Å³/atom. Energy +0.7 meV/atom.

S102, with 54 atoms in the cell that was calculated:
P1; a 3.851, b 6.669, c 84.685, α 89.2, β 88.7, γ 90.0
Yb 0.560 0.851 0.876
Yb 0.233 0.410 0.537
Yb 0.271 0.421 0.462
Yb 0.656 0.884 0.687
Yb 0.447 0.481 0.101
Yb 0.117 0.371 0.763
Yb 0.155 0.386 0.688
Yb 0.966 0.652 0.064
Yb 0.374 0.454 0.253
Yb 0.579 0.526 0.838
Yb 0.042 0.679 0.913
Yb 0.174 0.724 0.651
Yb 0.289 0.096 0.425
Yb 0.503 0.166 0.989
Yb 0.734 0.910 0.537
Yb 0.911 0.966 0.177
Sm 0.339 0.444 0.322
Sm 0.306 0.433 0.389
Sm 0.822 0.606 0.356
Sm 0.856 0.614 0.288
Sm 0.839 0.944 0.322
Sm 0.806 0.935 0.389
Sm 0.322 0.106 0.356
Sm 0.356 0.117 0.289
Eu 0.675 0.225 0.651
Eu 0.789 0.593 0.425
Eu 0.003 0.665 0.989
Eu 0.523 0.506 0.951
Eu 0.752 0.582 0.500
Eu 0.636 0.212 0.725
Eu 0.411 0.467 0.177
Eu 0.097 0.697 0.801
Eu 0.929 0.640 0.139
Eu 0.484 0.493 0.027
Eu 0.714 0.237 0.575
Eu 0.947 0.980 0.102
Eu 0.060 0.355 0.876
Eu 0.617 0.871 0.763
Eu 0.392 0.126 0.215
Eu 0.023 0.006 0.951
Eu 0.694 0.896 0.613
Eu 0.252 0.083 0.500
Eu 0.466 0.153 0.064
Eu 0.874 0.955 0.253
Eu 0.078 0.024 0.839
Eu 0.597 0.199 0.800
Eu 0.428 0.140 0.140
Eu 0.984 0.993 0.026
Eu 0.542 0.178 0.913
Eu 0.215 0.737 0.575
Eu 0.892 0.626 0.215
Eu 0.195 0.398 0.613
Eu 0.137 0.711 0.725
Eu 0.771 0.923 0.462
Yb has 12 neighbours at 3.72–3.93 Å; Sm has 12 neighbours at 3.60–3.87 Å; Eu has 12 neighbours at 3.75–3.96 Å.
Volume 40.27 Å³/atom. Energy +0.7 meV/atom.

S103, with 54 atoms in the cell that was calculated:
P1; a 3.853, b 6.665, c 84.693, α 89.2, β 88.7, γ 90.0
Yb 0.724 0.644 0.556
Yb 0.452 0.883 0.103
Yb 0.913 0.372 0.178
Yb 0.688 0.630 0.631
Yb 0.952 0.387 0.104
Yb 0.990 0.398 0.030
Yb 0.762 0.658 0.480
Yb 0.170 0.460 0.668
Yb 0.375 0.527 0.253
Yb 0.839 0.684 0.329
Yb 0.972 0.724 0.067
Yb 0.086 0.095 0.840
Yb 0.301 0.173 0.405
Yb 0.530 0.910 0.954
Yb 0.932 0.711 0.140
Yb 0.225 0.145 0.556
Sm 0.137 0.447 0.737
Sm 0.105 0.434 0.804
Sm 0.621 0.607 0.771
Sm 0.653 0.617 0.703
Sm 0.637 0.946 0.737
Sm 0.604 0.936 0.804
Sm 0.121 0.107 0.770
Sm 0.152 0.120 0.703
Eu 0.472 0.226 0.067
Eu 0.586 0.594 0.840
Eu 0.801 0.672 0.405
Eu 0.356 0.854 0.291
Eu 0.030 0.409 0.954
Eu 0.321 0.513 0.367
Eu 0.548 0.583 0.916
Eu 0.432 0.213 0.140
Eu 0.207 0.472 0.593
Eu 0.894 0.697 0.216
Eu 0.282 0.499 0.443
Eu 0.511 0.237 0.992
Eu 0.743 0.984 0.518
Eu 0.857 0.357 0.291
Eu 0.413 0.869 0.177
Eu 0.188 0.131 0.630
Eu 0.821 0.013 0.367
Eu 0.490 0.895 0.030
Eu 0.048 0.081 0.916
Eu 0.262 0.157 0.480
Eu 0.568 0.923 0.877
Eu 0.707 0.970 0.593
Eu 0.669 0.959 0.668
Eu 0.875 0.027 0.253
Eu 0.394 0.200 0.215
Eu 0.782 0.000 0.442
Eu 0.339 0.184 0.329
Eu 0.011 0.737 0.992
Eu 0.243 0.485 0.518
Eu 0.068 0.421 0.878
Yb has 12 neighbours at 3.73–3.93 Å; Sm has 12 neighbours at 3.60–3.87 Å; Eu has 12 neighbours at 3.74–3.96 Å.
Volume 40.27 Å³/atom. Energy +0.7 meV/atom.

S104, with 54 atoms in the cell that was calculated:
P1; a 3.852, b 6.669, c 84.689, α 89.2, β 88.7, γ 90.0
Yb 0.676 0.225 0.651
Yb 0.561 0.851 0.876
Yb 0.450 0.482 0.102
Yb 0.119 0.372 0.762
Yb 0.893 0.630 0.215
Yb 0.157 0.384 0.687
Yb 0.194 0.396 0.614
Yb 0.970 0.654 0.065
Yb 0.376 0.461 0.252
Yb 0.044 0.680 0.913
Yb 0.176 0.721 0.651
Yb 0.292 0.099 0.424
Yb 0.510 0.167 0.989
Yb 0.730 0.908 0.539
Yb 0.139 0.710 0.725
Yb 0.912 0.969 0.177
Sm 0.345 0.450 0.321
Sm 0.311 0.437 0.388
Sm 0.828 0.611 0.355
Sm 0.861 0.620 0.287
Sm 0.845 0.949 0.321
Sm 0.811 0.940 0.388
Sm 0.328 0.110 0.355
Sm 0.360 0.123 0.288
Eu 0.792 0.598 0.424
Eu 0.010 0.666 0.989
Eu 0.230 0.408 0.539
Eu 0.527 0.507 0.951
Eu 0.751 0.583 0.500
Eu 0.639 0.213 0.725
Eu 0.272 0.423 0.462
Eu 0.413 0.471 0.178
Eu 0.099 0.697 0.800
Eu 0.931 0.641 0.139
Eu 0.491 0.495 0.027
Eu 0.711 0.236 0.577
Eu 0.949 0.981 0.102
Eu 0.061 0.353 0.876
Eu 0.619 0.871 0.762
Eu 0.393 0.130 0.214
Eu 0.657 0.883 0.688
Eu 0.026 0.006 0.952
Eu 0.694 0.896 0.614
Eu 0.251 0.081 0.501
Eu 0.470 0.155 0.064
Eu 0.876 0.960 0.252
Eu 0.080 0.023 0.839
Eu 0.599 0.198 0.800
Eu 0.431 0.142 0.140
Eu 0.991 0.994 0.027
Eu 0.543 0.178 0.914
Eu 0.212 0.736 0.576
Eu 0.580 0.525 0.838
Eu 0.773 0.925 0.462
Yb has 12 neighbours at 3.74–3.93 Å; Sm has 12 neighbours at 3.60–3.87 Å; Eu has 12 neighbours at 3.74–3.97 Å.
Volume 40.27 Å³/atom. Energy +0.7 meV/atom.

S105, with 54 atoms in the cell that was calculated:
P1; a 3.853, b 6.667, c 84.705, α 89.2, β 88.7, γ 90.0
Yb 0.579 0.593 0.841
Yb 0.486 0.892 0.028
Yb 0.666 0.958 0.670
Yb 0.245 0.487 0.518
Yb 0.914 0.369 0.177
Yb 0.686 0.633 0.632
Yb 0.949 0.381 0.102
Yb 0.986 0.394 0.028
Yb 0.061 0.421 0.878
Yb 0.378 0.526 0.252
Yb 0.840 0.682 0.328
Yb 0.967 0.720 0.065
Yb 0.080 0.095 0.841
Yb 0.303 0.171 0.404
Yb 0.523 0.907 0.953
Yb 0.931 0.706 0.139
Sm 0.130 0.446 0.739
Sm 0.097 0.435 0.806
Sm 0.614 0.607 0.772
Sm 0.647 0.620 0.705
Sm 0.630 0.947 0.739
Sm 0.597 0.934 0.806
Sm 0.114 0.107 0.772
Sm 0.147 0.118 0.705
Eu 0.467 0.221 0.065
Eu 0.803 0.670 0.404
Eu 0.359 0.853 0.290
Eu 0.023 0.407 0.953
Eu 0.321 0.511 0.366
Eu 0.542 0.580 0.915
Eu 0.431 0.209 0.139
Eu 0.206 0.474 0.595
Eu 0.896 0.696 0.215
Eu 0.726 0.646 0.556
Eu 0.284 0.498 0.442
Eu 0.504 0.233 0.991
Eu 0.745 0.987 0.518
Eu 0.859 0.356 0.290
Eu 0.414 0.867 0.176
Eu 0.186 0.131 0.633
Eu 0.449 0.877 0.102
Eu 0.821 0.011 0.366
Eu 0.041 0.080 0.916
Eu 0.264 0.159 0.480
Eu 0.560 0.921 0.878
Eu 0.706 0.973 0.594
Eu 0.878 0.026 0.252
Eu 0.396 0.198 0.214
Eu 0.784 0.999 0.442
Eu 0.340 0.183 0.328
Eu 0.005 0.735 0.991
Eu 0.764 0.658 0.480
Eu 0.166 0.461 0.669
Eu 0.226 0.148 0.556
Yb has 12 neighbours at 3.70–3.93 Å; Sm has 12 neighbours at 3.60–3.86 Å; Eu has 12 neighbours at 3.76–3.97 Å.
Volume 40.28 Å³/atom. Energy +0.7 meV/atom.

S106, with 54 atoms in the cell that was calculated:
P1; a 3.853, b 6.667, c 84.688, α 90.8, β 91.3, γ 90.0
Yb 0.715 0.502 0.443
Yb 0.331 0.040 0.668
Yb 0.658 0.819 0.331
Yb 0.753 0.513 0.517
Yb 0.082 0.629 0.179
Yb 0.312 0.364 0.630
Yb 0.009 0.603 0.028
Yb 0.234 0.343 0.480
Yb 0.936 0.576 0.877
Yb 0.157 0.318 0.331
Yb 0.028 0.278 0.066
Yb 0.917 0.902 0.840
Yb 0.696 0.829 0.406
Yb 0.474 0.089 0.953
Yb 0.064 0.291 0.141
Yb 0.773 0.852 0.555
Sm 0.867 0.551 0.737
Sm 0.900 0.563 0.804
Sm 0.383 0.390 0.770
Sm 0.350 0.378 0.703
Sm 0.367 0.051 0.737
Sm 0.400 0.061 0.804
Sm 0.883 0.890 0.770
Sm 0.850 0.880 0.703
Eu 0.528 0.776 0.065
Eu 0.418 0.404 0.840
Eu 0.196 0.332 0.406
Eu 0.638 0.146 0.294
Eu 0.974 0.589 0.953
Eu 0.677 0.492 0.368
Eu 0.455 0.416 0.914
Eu 0.564 0.789 0.141
Eu 0.792 0.525 0.593
Eu 0.100 0.302 0.216
Eu 0.273 0.354 0.555
Eu 0.491 0.763 0.991
Eu 0.254 0.013 0.518
Eu 0.139 0.646 0.294
Eu 0.582 0.131 0.178
Eu 0.812 0.867 0.630
Eu 0.546 0.118 0.103
Eu 0.177 0.991 0.368
Eu 0.509 0.106 0.028
Eu 0.955 0.917 0.915
Eu 0.734 0.840 0.480
Eu 0.436 0.074 0.877
Eu 0.292 0.025 0.592
Eu 0.119 0.973 0.255
Eu 0.600 0.801 0.216
Eu 0.214 0.002 0.443
Eu 0.991 0.263 0.990
Eu 0.046 0.616 0.103
Eu 0.832 0.538 0.667
Eu 0.620 0.474 0.255
Yb has 12 neighbours at 3.72–3.92 Å; Sm has 12 neighbours at 3.60–3.86 Å; Eu has 12 neighbours at 3.76–3.97 Å.
Volume 40.27 Å³/atom. Energy +0.7 meV/atom.

S107, with 54 atoms in the cell that was calculated:
P1; a 3.852, b 6.668, c 84.683, α 90.8, β 91.3, γ 90.0
Yb 0.791 0.528 0.593
Yb 0.274 0.358 0.556
Yb 0.125 0.974 0.254
Yb 0.307 0.370 0.630
Yb 0.045 0.613 0.103
Yb 0.007 0.601 0.029
Yb 0.238 0.345 0.481
Yb 0.826 0.540 0.667
Yb 0.625 0.473 0.254
Yb 0.164 0.319 0.329
Yb 0.026 0.276 0.066
Yb 0.910 0.903 0.839
Yb 0.701 0.832 0.405
Yb 0.467 0.087 0.953
Yb 0.065 0.287 0.141
Yb 0.774 0.855 0.556
Sm 0.859 0.553 0.736
Sm 0.893 0.565 0.803
Sm 0.376 0.392 0.770
Sm 0.343 0.382 0.703
Sm 0.360 0.053 0.736
Sm 0.393 0.063 0.804
Sm 0.876 0.893 0.770
Sm 0.843 0.879 0.703
Eu 0.526 0.773 0.066
Eu 0.411 0.403 0.839
Eu 0.201 0.333 0.405
Eu 0.644 0.147 0.292
Eu 0.967 0.588 0.953
Eu 0.682 0.492 0.367
Eu 0.448 0.414 0.915
Eu 0.565 0.785 0.141
Eu 0.106 0.299 0.217
Eu 0.720 0.505 0.443
Eu 0.487 0.761 0.992
Eu 0.257 0.018 0.519
Eu 0.144 0.646 0.291
Eu 0.585 0.127 0.178
Eu 0.807 0.866 0.630
Eu 0.545 0.116 0.103
Eu 0.183 0.992 0.368
Eu 0.507 0.103 0.029
Eu 0.949 0.915 0.916
Eu 0.738 0.846 0.481
Eu 0.429 0.074 0.877
Eu 0.291 0.030 0.593
Eu 0.326 0.041 0.667
Eu 0.606 0.800 0.217
Eu 0.219 0.005 0.443
Eu 0.664 0.820 0.329
Eu 0.986 0.261 0.991
Eu 0.757 0.516 0.519
Eu 0.086 0.627 0.179
Eu 0.929 0.576 0.877
Yb has 12 neighbours at 3.74–3.92 Å; Sm has 12 neighbours at 3.60–3.87 Å; Eu has 12 neighbours at 3.75–3.96 Å.
Volume 40.27 Å³/atom. Energy +0.7 meV/atom.

S108, with 54 atoms in the cell that was calculated:
P1; a 3.852, b 6.667, c 84.665, α 90.8, β 91.3, γ 90.0
Yb 0.924 0.974 0.846
Yb 0.559 0.516 0.109
Yb 0.887 0.627 0.771
Yb 0.117 0.366 0.222
Yb 0.850 0.614 0.696
Yb 0.812 0.600 0.621
Yb 0.040 0.345 0.072
Yb 0.424 0.474 0.846
Yb 0.964 0.319 0.921
Yb 0.831 0.276 0.659
Yb 0.716 0.902 0.433
Yb 0.503 0.833 0.997
Yb 0.275 0.087 0.546
Yb 0.869 0.289 0.733
Yb 0.235 0.071 0.470
Yb 0.098 0.027 0.185
Sm 0.665 0.551 0.330
Sm 0.698 0.563 0.397
Sm 0.182 0.390 0.364
Sm 0.149 0.379 0.296
Sm 0.165 0.051 0.330
Sm 0.198 0.060 0.397
Sm 0.682 0.890 0.364
Sm 0.649 0.878 0.296
Eu 0.331 0.772 0.659
Eu 0.216 0.401 0.433
Eu 0.003 0.334 0.997
Eu 0.443 0.148 0.883
Eu 0.774 0.587 0.546
Eu 0.485 0.492 0.958
Eu 0.255 0.411 0.508
Eu 0.369 0.786 0.733
Eu 0.735 0.573 0.470
Eu 0.598 0.525 0.185
Eu 0.906 0.301 0.808
Eu 0.078 0.356 0.147
Eu 0.522 0.505 0.035
Eu 0.294 0.760 0.584
Eu 0.059 0.017 0.110
Eu 0.943 0.647 0.883
Eu 0.387 0.128 0.770
Eu 0.616 0.868 0.222
Eu 0.350 0.116 0.696
Eu 0.985 0.992 0.959
Eu 0.312 0.102 0.621
Eu 0.754 0.914 0.508
Eu 0.541 0.844 0.072
Eu 0.133 0.040 0.260
Eu 0.405 0.800 0.808
Eu 0.578 0.855 0.147
Eu 0.022 0.005 0.034
Eu 0.464 0.820 0.921
Eu 0.794 0.260 0.583
Eu 0.633 0.539 0.260
Yb has 12 neighbours at 3.74–3.93 Å; Sm has 12 neighbours at 3.60–3.87 Å; Eu has 12 neighbours at 3.74–3.93 Å.
Volume 40.25 Å³/atom. Energy +0.7 meV/atom.

S109, with 54 atoms in the cell that was calculated:
P1; a 3.854, b 6.666, c 84.701, α 90.8, β 91.3, γ 90.0
Yb 0.310 0.511 0.634
Yb 0.201 0.473 0.406
Yb 0.810 0.009 0.633
Yb 0.667 0.959 0.332
Yb 0.237 0.485 0.481
Yb 0.903 0.369 0.821
Yb 0.685 0.632 0.370
Yb 0.979 0.393 0.972
Yb 0.060 0.418 0.123
Yb 0.366 0.525 0.746
Yb 0.828 0.681 0.670
Yb 0.960 0.719 0.934
Yb 0.080 0.094 0.160
Yb 0.519 0.906 0.047
Yb 0.922 0.707 0.859
Yb 0.219 0.146 0.444
Sm 0.132 0.447 0.263
Sm 0.098 0.433 0.196
Sm 0.616 0.607 0.229
Sm 0.649 0.620 0.296
Sm 0.632 0.947 0.263
Sm 0.598 0.935 0.196
Sm 0.115 0.107 0.229
Sm 0.149 0.119 0.297
Eu 0.460 0.221 0.934
Eu 0.580 0.592 0.160
Eu 0.792 0.670 0.596
Eu 0.347 0.852 0.708
Eu 0.019 0.406 0.047
Eu 0.541 0.578 0.085
Eu 0.421 0.209 0.859
Eu 0.884 0.695 0.783
Eu 0.719 0.642 0.444
Eu 0.274 0.498 0.558
Eu 0.499 0.233 0.009
Eu 0.737 0.986 0.481
Eu 0.847 0.355 0.708
Eu 0.403 0.867 0.822
Eu 0.184 0.131 0.369
Eu 0.441 0.878 0.896
Eu 0.479 0.891 0.971
Eu 0.040 0.078 0.085
Eu 0.256 0.158 0.519
Eu 0.560 0.921 0.123
Eu 0.701 0.973 0.407
Eu 0.866 0.025 0.746
Eu 0.385 0.198 0.784
Eu 0.773 0.998 0.558
Eu 0.328 0.182 0.670
Eu 0.999 0.733 0.010
Eu 0.941 0.381 0.896
Eu 0.756 0.657 0.519
Eu 0.167 0.461 0.332
Eu 0.292 0.171 0.596
Yb has 12 neighbours at 3.72–3.92 Å; Sm has 12 neighbours at 3.60–3.86 Å; Eu has 12 neighbours at 3.76–3.96 Å.
Volume 40.28 Å³/atom. Energy +0.7 meV/atom.

S110, with 54 atoms in the cell that was calculated:
P1; a 3.853, b 6.668, c 84.688, α 90.8, β 91.3, γ 90.0
Yb 0.566 0.854 0.123
Yb 0.399 0.129 0.786
Yb 0.453 0.482 0.898
Yb 0.899 0.629 0.785
Yb 0.162 0.388 0.312
Yb 0.199 0.401 0.387
Yb 0.972 0.654 0.935
Yb 0.381 0.458 0.749
Yb 0.585 0.529 0.161
Yb 0.049 0.683 0.086
Yb 0.180 0.726 0.349
Yb 0.296 0.095 0.577
Yb 0.510 0.170 0.010
Yb 0.738 0.912 0.462
Yb 0.143 0.714 0.275
Yb 0.916 0.968 0.822
Sm 0.348 0.447 0.679
Sm 0.314 0.433 0.612
Sm 0.831 0.607 0.646
Sm 0.865 0.617 0.713
Sm 0.848 0.946 0.679
Sm 0.813 0.936 0.612
Sm 0.331 0.107 0.646
Sm 0.364 0.120 0.713
Eu 0.681 0.229 0.349
Eu 0.796 0.594 0.576
Eu 0.010 0.669 0.010
Eu 0.238 0.412 0.462
Eu 0.529 0.510 0.049
Eu 0.758 0.584 0.500
Eu 0.643 0.216 0.275
Eu 0.277 0.421 0.538
Eu 0.416 0.469 0.822
Eu 0.104 0.701 0.199
Eu 0.934 0.640 0.860
Eu 0.491 0.497 0.972
Eu 0.718 0.241 0.424
Eu 0.953 0.981 0.897
Eu 0.066 0.358 0.124
Eu 0.624 0.874 0.237
Eu 0.661 0.885 0.312
Eu 0.029 0.010 0.048
Eu 0.699 0.899 0.386
Eu 0.258 0.083 0.500
Eu 0.472 0.155 0.935
Eu 0.881 0.959 0.749
Eu 0.084 0.026 0.161
Eu 0.603 0.202 0.199
Eu 0.434 0.140 0.859
Eu 0.991 0.997 0.973
Eu 0.549 0.181 0.086
Eu 0.218 0.741 0.425
Eu 0.123 0.375 0.237
Eu 0.777 0.923 0.539
Yb has 12 neighbours at 3.73–3.94 Å; Sm has 12 neighbours at 3.60–3.87 Å; Eu has 12 neighbours at 3.74–3.96 Å.
Volume 40.28 Å³/atom. Energy +0.7 meV/atom.

S111, with 54 atoms in the cell that was calculated:
P1; a 3.850, b 6.667, c 84.681, α 90.7, β 91.3, γ 90.0
Yb 0.436 0.062 0.877
Yb 0.334 0.037 0.669
Yb 0.758 0.513 0.518
Yb 0.082 0.609 0.178
Yb 0.314 0.364 0.631
Yb 0.046 0.593 0.103
Yb 0.009 0.581 0.028
Yb 0.240 0.341 0.481
Yb 0.937 0.565 0.878
Yb 0.620 0.459 0.254
Yb 0.162 0.309 0.330
Yb 0.529 0.423 0.066
Yb 0.919 0.893 0.841
Yb 0.701 0.826 0.406
Yb 0.471 0.071 0.953
Yb 0.776 0.853 0.556
Sm 0.869 0.545 0.738
Sm 0.903 0.556 0.805
Sm 0.386 0.383 0.772
Sm 0.351 0.373 0.705
Sm 0.368 0.045 0.738
Sm 0.402 0.053 0.805
Sm 0.886 0.883 0.772
Sm 0.851 0.875 0.704
Eu 0.028 0.919 0.066
Eu 0.419 0.393 0.841
Eu 0.201 0.327 0.406
Eu 0.641 0.136 0.292
Eu 0.971 0.571 0.953
Eu 0.683 0.484 0.368
Eu 0.453 0.400 0.915
Eu 0.064 0.933 0.141
Eu 0.795 0.526 0.594
Eu 0.101 0.285 0.217
Eu 0.275 0.355 0.556
Eu 0.721 0.500 0.444
Eu 0.491 0.742 0.991
Eu 0.258 0.013 0.519
Eu 0.141 0.633 0.292
Eu 0.581 0.110 0.178
Eu 0.814 0.867 0.632
Eu 0.546 0.095 0.103
Eu 0.183 0.984 0.368
Eu 0.509 0.084 0.028
Eu 0.953 0.902 0.915
Eu 0.740 0.841 0.481
Eu 0.294 0.026 0.593
Eu 0.121 0.959 0.254
Eu 0.601 0.782 0.216
Eu 0.221 0.000 0.443
Eu 0.662 0.809 0.330
Eu 0.991 0.243 0.990
Eu 0.834 0.535 0.669
Eu 0.564 0.436 0.141
Yb has 12 neighbours at 3.73–3.93 Å; Sm has 12 neighbours at 3.60–3.86 Å; Eu has 12 neighbours at 3.74–3.93 Å.
Volume 40.24 Å³/atom. Energy +0.7 meV/atom.

S112, with 54 atoms in the cell that was calculated:
P1; a 3.853, b 6.668, c 84.700, α 90.8, β 91.3, γ 90.0
Yb 0.574 0.594 0.159
Yb 0.023 0.408 0.049
Yb 0.557 0.920 0.123
Yb 0.659 0.956 0.330
Yb 0.233 0.483 0.482
Yb 0.909 0.372 0.822
Yb 0.678 0.630 0.368
Yb 0.984 0.397 0.973
Yb 0.751 0.654 0.519
Yb 0.057 0.420 0.123
Yb 0.366 0.527 0.746
Yb 0.829 0.682 0.670
Yb 0.074 0.094 0.159
Yb 0.290 0.168 0.595
Yb 0.523 0.908 0.049
Yb 0.929 0.710 0.859
Sm 0.124 0.445 0.261
Sm 0.090 0.434 0.194
Sm 0.607 0.606 0.228
Sm 0.641 0.618 0.295
Sm 0.624 0.946 0.261
Sm 0.590 0.934 0.194
Sm 0.106 0.106 0.228
Sm 0.141 0.116 0.295
Eu 0.467 0.226 0.936
Eu 0.790 0.667 0.595
Eu 0.347 0.853 0.708
Eu 0.310 0.509 0.633
Eu 0.540 0.580 0.086
Eu 0.429 0.212 0.859
Eu 0.197 0.470 0.406
Eu 0.887 0.697 0.784
Eu 0.715 0.641 0.444
Eu 0.270 0.494 0.557
Eu 0.503 0.237 0.011
Eu 0.733 0.982 0.482
Eu 0.847 0.356 0.708
Eu 0.409 0.869 0.822
Eu 0.178 0.128 0.368
Eu 0.448 0.884 0.897
Eu 0.810 0.009 0.632
Eu 0.484 0.896 0.974
Eu 0.040 0.080 0.086
Eu 0.251 0.155 0.519
Eu 0.697 0.969 0.406
Eu 0.866 0.027 0.746
Eu 0.387 0.200 0.784
Eu 0.770 0.994 0.557
Eu 0.329 0.182 0.670
Eu 0.003 0.735 0.012
Eu 0.948 0.384 0.897
Eu 0.160 0.458 0.331
Eu 0.967 0.724 0.935
Eu 0.215 0.143 0.444
Yb has 12 neighbours at 3.70–3.93 Å; Sm has 12 neighbours at 3.60–3.86 Å; Eu has 12 neighbours at 3.76–3.98 Å.
Volume 40.29 Å³/atom. Energy +0.7 meV/atom.
